# The removal of one atom for F1: SrCoCu3O4

Its self-consistent runs, the preliminary ones and those for corrections included. Energies and band edges depend on the cutoff and k-points, and different programs and functionals share no zero
| Program | Functional | Cutoff (eV) | Cell | Å³/atom | k-points | Energy (eV) | Pressure (GPa) | Largest force (eV/Å) |
| --- | --- | --- | --- | --- | --- | --- | --- | --- |
| VASP | r2scan+rvv10 (spin) | 600 | Sr2Cu5Co2O8 | 13.929 | 10 | −188.22582 | 0.428 | 0.4470 |
| VASP | r2scan+rvv10 (spin) | 600 | Sr2Cu5Co2O8 | 13.929 | 10 | −188.22582 | 0.428 | 0.4480 |
| VASP | r2scan+rvv10 (spin) | 600 | Sr2Cu5Co2O8 | 13.883 | 10 | −188.28183 | −0.038 | 0.0373 |
| VASP | r2scan+rvv10 (spin) | 600 | Sr2Cu5Co2O8 | 14.233 | 10 | −187.50407 | 0.522 | 1.0732 |
| VASP | r2scan+rvv10 (spin) | 600 | Sr2Cu5Co2O8 | 14.233 | 10 | −187.50407 | 0.501 | 1.0718 |
| VASP | r2scan+rvv10 (spin) | 600 | Sr2Cu5Co2O8 | 14.155 | 10 | −187.69936 | 0.061 | 0.0294 |
| VASP | r2scan+rvv10 (spin) | 600 | Sr2Cu5Co2O8 | 13.862 | 10 | −188.28236 | 0.058 | 0.0037 |
| VASP | r2scan+rvv10 (spin) | 600 | Sr2Cu5Co2O8 | 13.866 | 10 | −188.28227 | 0.061 | 0.0218 |
| VASP | r2scan+rvv10 (spin) | 600 | Sr2Cu5Co2O8 | 13.878 | 10 | −188.28264 | −0.060 | 0.0221 |
| VASP | r2scan+rvv10 (spin) | 600 | Sr2Cu5Co2O8 | 13.871 | 10 | −188.28269 | −0.075 | 0.0056 |
| VASP | r2scan+rvv10 (spin) | 600 | Sr2Cu5Co2O8 | 13.871 | 31 | −188.28176 | −0.065 | 0.0060 |
| VASP | r2scan+rvv10 (spin) | 600 | Sr2Cu6Co2O8 | 13.497 | 8 | −198.91530 | −0.074 | 0.0081 |
| VASP | r2scan+rvv10 (spin) | 600 | Sr2Cu6Co2O8 | 13.497 | 22 | −198.91588 | 0.004 | 0.0094 |
| VASP | r2scan+rvv10 (spin) | 600 | Sr2Cu6Co2O8 | 13.499 | 10 | −198.91549 | −0.031 | 0.0089 |
| VASP | r2scan+rvv10 (spin) | 600 | Sr2Cu6Co2O8 | 13.499 | 31 | −198.91585 | −0.007 | 0.0083 |
